# A pull to the peak of the stress for F1-1: LiCrGaCuCl6

Its self-consistent runs, the preliminary ones and those for corrections included. Energies and band edges depend on the cutoff and k-points, and different programs and functionals share no zero. A gap that is reported also takes in k-points off these meshes
| Program | Functional | Cutoff (eV) | Cell | Å³/atom | k-points | Energy (eV) | Band edges on its mesh (eV) | Pressure (GPa) | Largest force (eV/Å) |
| --- | --- | --- | --- | --- | --- | --- | --- | --- | --- |
| Our DFT code | r2scan+rvv10 (spin) | 500 | Li2Cu2Ga2Cr2Cl12 | 22.393 | 13 | −41032.90755 | 4.9084 5.9817 | −0.098 | 0.0447 |
| Our DFT code | r2scan+rvv10 (spin) | 500 | Li2Cu2Ga2Cr2Cl12 | 22.350 | 13 | −41032.91096 | 4.8981 5.9994 | 0.002 | 0.0086 |
| Our DFT code | r2scan+rvv10 (spin) | 500 | Li2Cu2Ga2Cr2Cl12 | 22.350 | 52 | −41032.91100 | 4.8993 5.9968 | 0.002 | 0.0086 |
| Our DFT code | r2scan+rvv10 (spin) | 500 | Li2Cu2Ga2Cr2Cl12 | 22.448 | 21 | −41032.90564 | 4.8461 5.9427 | −0.113 | 0.0013 |
| Our DFT code | r2scan+rvv10 (spin) | 500 | Li2Cu2Ga2Cr2Cl12 | 22.673 | 21 | −41032.89971 | 4.7404 5.8242 | −0.374 | 0.0011 |
| Our DFT code | r2scan+rvv10 (spin) | 500 | Li2Cu2Ga2Cr2Cl12 | 22.673 | 21 | −41032.89976 | 4.7174 5.8457 | −0.350 | 0.0020 |
| Our DFT code | r2scan+rvv10 (spin) | 500 | Li2Cu2Ga2Cr2Cl12 | 22.447 | 21 | −41032.90228 | 4.8388 5.9421 | −0.109 | 0.0009 |
| Our DFT code | r2scan+rvv10 (spin) | 500 | Li2Cu2Ga2Cr2Cl12 | 22.447 | 21 | −41032.90407 | 4.8530 5.9411 | −0.113 | 0.0014 |
| Our DFT code | r2scan+rvv10 (spin) | 500 | Li2Cu2Ga2Cr2Cl12 | 22.447 | 21 | −41032.90477 | 4.8505 5.9423 | −0.123 | 0.0013 |
| Our DFT code | r2scan+rvv10 (spin) | 500 | Li2Cu2Ga2Cr2Cl12 | 22.455 | 21 | −41032.90582 | 4.8456 5.9368 | −0.124 | 0.0017 |
| Our DFT code | r2scan+rvv10 (spin) | 500 | Li2Cu2Ga2Cr2Cl12 | 22.755 | 21 | −41032.83092 | 4.6892 5.7771 | −0.497 | 0.0010 |
| Our DFT code | r2scan+rvv10 (spin) | 500 | Li2Cu2Ga2Cr2Cl12 | 22.733 | 21 | −41032.83160 | 4.6934 5.7887 | −0.483 | 0.0014 |
| Our DFT code | r2scan+rvv10 (spin) | 500 | Li2Cu2Ga2Cr2Cl12 | 22.566 | 21 | −41032.81964 | 4.7662 5.8702 | −0.328 | 0.0022 |
| Our DFT code | r2scan+rvv10 (spin) | 500 | Li2Cu2Ga2Cr2Cl12 | 22.716 | 21 | −41032.83208 | 4.6966 5.7959 | −0.471 | 0.0013 |
| Our DFT code | r2scan+rvv10 (spin) | 500 | Li2Cu2Ga2Cr2Cl12 | 22.707 | 21 | −41032.83225 | 4.7007 5.8005 | −0.462 | 0.0023 |
| Our DFT code | r2scan+rvv10 (spin) | 500 | Li2Cu2Ga2Cr2Cl12 | 23.004 | 21 | −41032.60781 | 4.5653 5.6513 | −0.812 | 0.0016 |
| Our DFT code | r2scan+rvv10 (spin) | 500 | Li2Cu2Ga2Cr2Cl12 | 23.120 | 21 | −41032.60920 | 4.4983 5.5990 | −0.907 | 0.0016 |
| Our DFT code | r2scan+rvv10 (spin) | 500 | Li2Cu2Ga2Cr2Cl12 | 23.107 | 21 | −41032.61092 | 4.5074 5.6054 | −0.895 | 0.0020 |
| Our DFT code | r2scan+rvv10 (spin) | 500 | Li2Cu2Ga2Cr2Cl12 | 23.475 | 21 | −41032.27853 | 4.3242 5.4200 | −1.063 | 0.0024 |
| Our DFT code | r2scan+rvv10 (spin) | 500 | Li2Cu2Ga2Cr2Cl12 | 23.558 | 21 | −41032.29555 | 4.2987 5.3896 | −1.092 | 0.0021 |
| Our DFT code | r2scan+rvv10 (spin) | 500 | Li2Cu2Ga2Cr2Cl12 | 23.525 | 21 | −41032.31072 | 4.4150 5.4622 | −0.831 | 0.0014 |
| Our DFT code | r2scan+rvv10 (spin) | 500 | Li2Cu2Ga2Cr2Cl12 | 23.422 | 21 | −41032.33727 | 4.4613 5.4915 | −0.615 | 0.0016 |
| Our DFT code | r2scan+rvv10 (spin) | 500 | Li2Cu2Ga2Cr2Cl12 | 23.413 | 21 | −41032.36204 | 4.4589 5.4678 | −0.385 | 0.0022 |
| Our DFT code | r2scan+rvv10 (spin) | 500 | Li2Cu2Ga2Cr2Cl12 | 23.420 | 21 | −41032.37952 | 4.4597 5.4506 | −0.321 | 0.0015 |
| Our DFT code | r2scan+rvv10 (spin) | 500 | Li2Cu2Ga2Cr2Cl12 | 23.420 | 50 | −41032.37952 | 4.4599 5.4495 | −0.321 | 0.0015 |
| Our DFT code | r2scan+rvv10 (spin) | 500 | Li2Cu2Ga2Cr2Cl12 | 23.619 | 50 | −41032.39539 | 4.3699 5.3643 | −0.418 | 0.0011 |
| Our DFT code | r2scan+rvv10 (spin) | 500 | Li2Cu2Ga2Cr2Cl12 | 23.682 | 50 | −41032.39554 | 4.3386 5.3373 | −0.446 | 0.0021 |
| Our DFT code | r2scan+rvv10 (spin) | 500 | Li2Cu2Ga2Cr2Cl12 | 23.699 | 50 | −41032.39680 | 4.3362 5.3274 | −0.448 | 0.0012 |
| Our DFT code | r2scan+rvv10 (spin) | 500 | Li2Cu2Ga2Cr2Cl12 | 23.741 | 50 | −41032.39856 | 4.3232 5.3015 | −0.456 | 0.0014 |
| Our DFT code | r2scan+rvv10 (spin) | 500 | Li2Cu2Ga2Cr2Cl12 | 23.730 | 50 | −41032.39820 | 4.3270 5.3061 | −0.447 | 0.0023 |
| Our DFT code | r2scan+rvv10 (spin) | 500 | Li2Cu2Ga2Cr2Cl12 | 22.911 | 21 | −41032.73880 | 4.5974 5.6985 | −0.700 | 0.0009 |
| Our DFT code | r2scan+rvv10 (spin) | 500 | Li2Cu2Ga2Cr2Cl12 | 23.295 | 21 | −41032.45393 | 4.4179 5.5134 | −1.021 | 0.0015 |
| Our DFT code | r2scan+rvv10 (spin) | 500 | Li2Cu2Ga2Cr2Cl12 | 23.336 | 21 | −41032.45634 | 4.3968 5.4964 | −1.036 | 0.0011 |
| Our DFT code | r2scan+rvv10 (spin) | 500 | Li2Cu2Ga2Cr2Cl12 | 23.340 | 21 | −41032.45740 | 4.3946 5.4951 | −1.021 | 0.0011 |
| Our DFT code | r2scan+rvv10 (spin) | 500 | Li2Cu2Ga2Cr2Cl12 | 23.225 | 21 | −41032.53621 | 4.4544 5.5513 | −0.979 | 0.0021 |
| Our DFT code | r2scan+rvv10 (spin) | 500 | Li2Cu2Ga2Cr2Cl12 | 23.453 | 21 | −41032.37762 | 4.3415 5.4403 | −1.047 | 0.0075 |
| Our DFT code | r2scan+rvv10 (spin) | 500 | Li2Cu2Ga2Cr2Cl12 | 23.441 | 21 | −41032.37827 | 4.3523 5.4452 | −1.031 | 0.0073 |
